# A search for the first reaction for F1-1: Er3Bi8Sb

Its self-consistent runs, the preliminary ones and those for corrections included. Energies and band edges depend on the cutoff and k-points, and different programs and functionals share no zero
| Program | Functional | Cutoff (eV) | Cell | Å³/atom | k-points | Energy (eV) | Pressure (GPa) | Largest force (eV/Å) |
| --- | --- | --- | --- | --- | --- | --- | --- | --- |
| VASP | r2scan+rvv10 (spin, 4f in the core) | 500 | Bi2Er3Sb1 | 29.958 | 7 | −249.05694 |  | 0.0378 |
| VASP | r2scan+rvv10 (4f in the core) | 600 | Bi2Er3Sb1 | 29.609 | 10 | −248.98572 | −0.036 | 0.0053 |
| VASP | r2scan+rvv10 (spin, 4f in the core) | 500 | Bi2Er3Sb1 | 29.609 | 19 | −248.99784 |  | 0.0073 |
| VASP | r2scan+rvv10 (4f in the core) | 500 | Bi2Er3Sb1 | 29.609 | 19 | −248.99785 |  | 0.0073 |
| VASP | r2scan+rvv10 (4f in the core) | 600 | Bi2Er3Sb1 | 29.609 | 31 | −248.99803 | −0.026 | 0.0020 |
| VASP | r2scan+rvv10 (spin, 4f in the core) | 500 | Er1Bi1 | 30.488 | 8 | −93.61970 |  | 0.0000 |
| VASP | r2scan+rvv10 (4f in the core) | 600 | Er1Bi1 | 30.141 | 20 | −93.66383 | −0.021 | 0.0000 |
| VASP | r2scan+rvv10 (spin, 4f in the core) | 500 | Er1Bi1 | 30.141 | 35 | −93.65984 |  | 0.0000 |
| VASP | r2scan+rvv10 (4f in the core) | 500 | Er1Bi1 | 30.141 | 35 | −93.65984 |  | 0.0000 |
| VASP | r2scan+rvv10 (4f in the core) | 600 | Er1Bi1 | 30.141 | 72 | −93.66587 | −0.040 | 0.0000 |
| VASP | r2scan+rvv10 (spin, 4f in the core) | 500 | Er5Sb4Bi1 | 29.444 | 5 | −340.25155 |  | 0.0893 |
| VASP | r2scan+rvv10 (4f in the core) | 600 | Er5Sb4Bi1 | 28.896 | 5 | −340.28909 | 0.014 | 0.0176 |
| VASP | r2scan+rvv10 (spin, 4f in the core) | 500 | Er5Sb4Bi1 | 28.896 | 14 | −340.37995 |  | 0.0302 |
| VASP | r2scan+rvv10 (4f in the core) | 500 | Er5Sb4Bi1 | 28.896 | 14 | −340.37995 |  | 0.0311 |
| VASP | r2scan+rvv10 (4f in the core) | 600 | Er5Sb4Bi1 | 28.896 | 24 | −340.35257 | −0.043 | 0.0106 |
| VASP | r2scan+rvv10 (spin, 4f in the core) | 500 | Bi1Er3Sb2 | 29.564 | 7 | −217.06347 |  | 0.0416 |
| VASP | r2scan+rvv10 (4f in the core) | 600 | Bi1Er3Sb2 | 29.068 | 10 | −216.99474 | 0.002 | 0.0042 |
| VASP | r2scan+rvv10 (spin, 4f in the core) | 500 | Bi1Er3Sb2 | 29.068 | 19 | −217.00798 |  | 0.0073 |
| VASP | r2scan+rvv10 (4f in the core) | 500 | Bi1Er3Sb2 | 29.068 | 19 | −217.00798 |  | 0.0074 |
| VASP | r2scan+rvv10 (4f in the core) | 600 | Bi1Er3Sb2 | 29.068 | 31 | −217.00690 | 0.011 | 0.0025 |
| VASP | r2scan+rvv10 (spin, 4f in the core) | 500 | Sb5Bi1Er6 | 29.317 | 9 | −402.10386 |  | 0.0382 |
| VASP | r2scan+rvv10 (4f in the core) | 600 | Sb5Bi1Er6 | 28.767 | 10 | −402.07844 | 0.006 | 0.0062 |
| VASP | r2scan+rvv10 (spin, 4f in the core) | 500 | Sb5Bi1Er6 | 28.767 | 30 | −402.00353 |  | 0.0051 |
| VASP | r2scan+rvv10 (4f in the core) | 500 | Sb5Bi1Er6 | 28.767 | 30 | −402.00353 |  | 0.0047 |
| VASP | r2scan+rvv10 (4f in the core) | 600 | Sb5Bi1Er6 | 28.767 | 46 | −402.02012 | 0.119 | 0.0071 |
| VASP | r2scan+rvv10 | 600 | O1H2 | 650.000 | 1 | −15.06425 | −0.002 | 0.0013 |
| VASP | r2scan+rvv10 | 600 | O1H2 | 650.000 | 1 | −15.06426 | −0.002 | 0.0012 |
| VASP | r2scan+rvv10 (spin) | 500 | H24O12 | 7.553 | 6 | −189.25167 |  | 0.1471 |
| VASP | r2scan+rvv10 | 600 | H24O12 | 7.623 | 6 | −189.36404 | 0.038 | 0.0118 |
| VASP | r2scan+rvv10 | 600 | H24O12 | 7.623 | 16 | −189.36341 | −0.243 | 0.0126 |
| VASP | r2scan+rvv10 (spin) | 500 | H24O12 | 7.799 | 6 | −189.14530 |  | 0.1302 |
| VASP | r2scan+rvv10 | 600 | H24O12 | 7.701 | 6 | −189.29033 | 0.054 | 0.0072 |
| VASP | r2scan+rvv10 | 600 | H24O12 | 7.701 | 18 | −189.29000 | −0.189 | 0.0077 |
| VASP | r2scan+rvv10 (spin) | 500 | H8O4 | 6.227 | 12 | −63.04217 |  | 0.1829 |
| VASP | r2scan+rvv10 | 600 | H8O4 | 6.065 | 12 | −63.09342 | 0.128 | 0.0228 |
| VASP | r2scan+rvv10 | 600 | H8O4 | 6.065 | 40 | −63.09315 | −0.150 | 0.0230 |
| VASP | r2scan+rvv10 (spin, 4f in the core) | 500 | Er6H18 | 9.167 | 7 | −281.21825 |  | 0.0259 |
| VASP | r2scan+rvv10 (4f in the core) | 600 | Er6H18 | 8.948 | 7 | −281.30266 | 0.133 | 0.0067 |
| VASP | r2scan+rvv10 (4f in the core) | 600 | Er6H18 | 8.948 | 24 | −281.30521 | 0.227 | 0.0412 |
| VASP | r2scan+rvv10 (4f in the core) | 600 | Er6H18 | 8.948 | 19 | −281.30480 | 0.229 | 0.0400 |
| VASP | r2scan+rvv10 (spin, 4f in the core) | 500 | Er2Bi1O2 | 19.356 | 12 | −151.90782 |  | 0.1244 |
| VASP | r2scan+rvv10 (spin, 4f in the core) | 600 | Er2Bi1O2 | 19.239 | 14 | −151.84785 | −0.008 | 0.0101 |
| VASP | r2scan+rvv10 (4f in the core) | 500 | Er2Bi1O2 | 19.239 | 30 | −151.89597 |  | 0.0044 |
| VASP | r2scan+rvv10 (spin, 4f in the core) | 500 | Er2Bi1O2 | 19.239 | 30 | −151.89597 |  | 0.0053 |
| VASP | r2scan+rvv10 (spin, 4f in the core) | 500 | Er2Bi1O2 | 19.239 | 30 | −151.89597 |  | 0.0066 |
| VASP | r2scan+rvv10 (spin, 4f in the core) | 600 | Er2Bi1O2 | 19.239 | 60 | −151.91585 | −0.133 | 0.0037 |
| VASP | r2scan+rvv10 (spin, 4f in the core) | 600 | Er2Bi1O2 | 19.239 | 60 | −151.91585 | −0.152 | 0.0033 |
